# Excerpts of the magnetic runs: Sr3V5F26 (part 4 of 4)

These runs are our DFT code's, and start from VASP's structure. Unless another functional is named they are based on r²SCAN, with a Hubbard U where the polymorph has one.

The nominal charges in Sr3V5F26 are Sr +2, V +4 and F -1.

The order that is called the lowest from here on, polymorph S6
uuddu in 100/010/001


Our DFT code, HSE06, polymorph S6, the lowest order, run in supercell 100/010/001
Crystal: 34 atoms, lattice volume = 468.152 Å³
Magnetization: 1.0000 μB (139.0000 up, 138.0000 down)
Absolute magnetization: 5.6803 μB (∫|ρ↑−ρ↓|, with the PAW one-centre terms)
E sigma→0 (E₀):  -46246.383113 eV

Our DFT code, HSE06, polymorph S6, a rival (uddud in 100/010/001), run in supercell 100/010/001
Crystal: 34 atoms, lattice volume = 468.152 Å³
Magnetization: -1.0000 μB (138.0000 up, 139.0000 down)
Absolute magnetization: 5.6819 μB (∫|ρ↑−ρ↓|, with the PAW one-centre terms)
E sigma→0 (E₀):  -46246.383022 eV

That rival above the lowest order, polymorph S6. It is the closest among the orders that fit one supercell with the lowest, kept their moments before the hybrid and differ from it in the fitted pairs' alignments. The hybrid's difference is rounded to a hundredth of a meV
functional  meV a primitive cell
r²SCAN+U    0.150
HSE06       0.090

No Monte Carlo for polymorph S6, as the fit doesn't determine the couplings: it misses an order that is left out by over two fifths of the rms energy
range of the orders' energies, a spin, over k_B (K): 9.88

The lowest order after its own relaxation in r²SCAN+U+D4, polymorph S6
state         atoms  volume (Å³ an atom)  space group  E (eV)        gap (eV)  moments (μB)
lowest order  34     13.769               P1           -46329.07958  3.394     V +0.80,+0.79,-0.79,-0.79,+0.80


Our DFT code, the lowest of the runs with spin–orbit coupling, polymorph S6. Fully relativistic potentials give this energy a zero of its own.
  R²SCAN+U gives a shell that isn't half full too little orbital moment, in an f shell by several times, so its orbital and total
  moments here are unreliable
Magnetization: |M| = 0.9996 μB,  M = (-0.2829, +0.9554, -0.0806) μB
E sigma→0 (E₀):  -46309.062718 eV
--- Hubbard shell moments (per corrected site; Tr N in electrons; μ in μ_B) ---
  shell 0 (V): Tr N=2.7580  μ_S=(-0.2845, +0.9613, -0.0812)  μ_L=(+0.0067, -0.0233, +0.0022)  μ=(-0.2778, +0.9380, -0.0790)
  shell 1 (V): Tr N=2.7566  μ_S=(-0.2868, +0.9686, -0.0818)  μ_L=(+0.0058, -0.0267, +0.0017)  μ=(-0.2810, +0.9419, -0.0801)
  shell 2 (V): Tr N=2.7588  μ_S=(+0.2849, -0.9619, +0.0812)  μ_L=(-0.0079, +0.0242, -0.0019)  μ=(+0.2770, -0.9377, +0.0793)
  shell 3 (V): Tr N=2.7749  μ_S=(+0.2859, -0.9657, +0.0816)  μ_L=(-0.0031, +0.0247, -0.0077)  μ=(+0.2828, -0.9410, +0.0740)
  shell 4 (V): Tr N=2.7702  μ_S=(-0.2873, +0.9703, -0.0820)  μ_L=(+0.0068, -0.0237, +0.0050)  μ=(-0.2805, +0.9467, -0.0770)

Our DFT code, high-frequency dielectric tensor by linear response in HSE06, polymorph S6, and the hybrid's share of exact exchange
  2.335    0.013   -0.001
  0.013    2.399    0.005
 -0.001    0.005    2.369
3 / trace = 3 / 7.104 = 0.422

On the structure relaxed in r2SCAN+EpsX+D4, polymorph S6 (34 atoms, P1, 13.474 Å³ an atom). The gaps are between the points of a coarse k-mesh, and so are upper limits
method and order                E (eV)        gap (eV)  net moment (μB)  moments (μB)
r2SCAN+EpsX+D4, lowest order    -46315.86483  7.47      1.0              V +0.77,+0.77,-0.77,-0.76,+0.77
r2SCAN+EpsX+D4, parallel spins  -46315.85716  7.313     5.0              V +0.77,+0.77,+0.77,+0.76,+0.77
HSE06+D4, lowest order          -46249.4103   3.446     1.0              V +0.75,+0.75,-0.74,-0.74,+0.75

The lowest order's own cell after that relaxation, and its moments over 0.3 μB, polymorph S6
a =   5.0735   0.0062  -0.0777  (Å; length 5.074)
b =  -2.2542   8.9961  -0.0445  (Å; length 9.274)
c =  -0.4220  -4.3680  10.0790  (Å; length 10.993)
element  fractional position   moment (μB)
V        0.5472 0.2763 0.1005  +0.77
V        0.4870 0.4146 0.5734  +0.77
V        0.1594 0.5419 0.0462  -0.77
V        0.6316 0.8524 0.7638  -0.76
V        0.5262 0.9946 0.4008  +0.77

Starting structure, polymorph S8, as r²SCAN+rVV10 relaxed it
atoms  volume (Å³ an atom)
34     13.930

Our DFT code, linear response in r²SCAN+U, polymorph S8, in a first state, with U in = V 4.0 eV, cell repeated 2×1×1
Crystal: 68 atoms, lattice volume = 947.262 Å³
V (atom 26 and its equivalents): n₀ = 2.8238, χ₀ = -0.3009 eV⁻¹, χ = -0.1198 eV⁻¹, U = 5.021 eV
V (atom 27 and its equivalents): n₀ = 2.8100, χ₀ = -0.3027 eV⁻¹, χ = -0.1196 eV⁻¹, U = 5.060 eV
V (atom 28 and its equivalents): n₀ = 2.8185, χ₀ = -0.3025 eV⁻¹, χ = -0.1194 eV⁻¹, U = 5.072 eV
V (atom 29 and its equivalents): n₀ = 2.8163, χ₀ = -0.3014 eV⁻¹, χ = -0.1201 eV⁻¹, U = 5.007 eV
V (atom 30 and its equivalents): n₀ = 2.8315, χ₀ = -0.3047 eV⁻¹, χ = -0.1194 eV⁻¹, U = 5.094 eV

Our DFT code, linear response in r²SCAN+U, polymorph S8, in the lowest state of the search below, with U in = V 5.05 eV, cell repeated 2×1×1
Crystal: 68 atoms, lattice volume = 947.262 Å³
V (atom 26 and its equivalents): n₀ = 2.7862, χ₀ = -0.2925 eV⁻¹, χ = -0.1185 eV⁻¹, U = 5.017 eV
V (atom 27 and its equivalents): n₀ = 2.7722, χ₀ = -0.2939 eV⁻¹, χ = -0.1182 eV⁻¹, U = 5.055 eV
V (atom 28 and its equivalents): n₀ = 2.7811, χ₀ = -0.2940 eV⁻¹, χ = -0.1180 eV⁻¹, U = 5.071 eV
V (atom 29 and its equivalents): n₀ = 2.7784, χ₀ = -0.2928 eV⁻¹, χ = -0.1188 eV⁻¹, U = 5.002 eV
V (atom 30 and its equivalents): n₀ = 2.7937, χ₀ = -0.2958 eV⁻¹, χ = -0.1180 eV⁻¹, U = 5.091 eV

U by element, polymorph S8. The U used comes from the state before the last search, as the mean over that element's sites, and the last column is how far it moves when recalculated in that search's lowest state
element  U used (eV)  from             change (eV)
V        5.05         linear response  0.0

Occupation-matrix control in r²SCAN+U, polymorph S8, V with 1 electrons: 5 of 5 starts converged, and the lowest 5 end within 1 meV an ion of each other
above lowest (eV an ion)  gap (eV)  moments (μB)
0.0000                    3.42      V |m| 0.78 to 0.79

Our DFT code, U-ramping in r²SCAN+U, polymorph S8 (some columns)
ramp step   1: up U = 0.0000 eV  F+E_penalty+E_count = -46346.01233767 eV  (n_scf = 32, accepted)
ramp step   2: up U = 0.2500 eV  F+E_penalty+E_count = -46345.05300973 eV  (n_scf = 14, accepted)
ramp step   3: up U = 0.5000 eV  F+E_penalty+E_count = -46344.09806965 eV  (n_scf = 14, accepted)
ramp step   4: up U = 1.0000 eV  F+E_penalty+E_count = -46342.20056115 eV  (n_scf = 18, accepted)
ramp step   5: up U = 1.5000 eV  F+E_penalty+E_count = -46340.31883384 eV  (n_scf = 18, accepted)
ramp step   6: up U = 2.2500 eV  F+E_penalty+E_count = -46337.52500520 eV  (n_scf = 21, accepted)
ramp step   7: up U = 3.0000 eV  F+E_penalty+E_count = -46334.76541213 eV  (n_scf = 22, accepted)
ramp step   8: up U = 3.7500 eV  F+E_penalty+E_count = -46332.04023463 eV  (n_scf = 22, accepted)
ramp step   9: up U = 4.5000 eV  F+E_penalty+E_count = -46329.34992243 eV  (n_scf = 23, accepted)
ramp step  10: up U = 5.0500 eV  F+E_penalty+E_count = -46327.39952490 eV  (n_scf = 22, accepted)

The routes to the ground state at that U, polymorph S8. Each is named for its start, which the run is free to leave. The fillings tried have the nominal charge's count of electrons, or one within an electron of it. Where none of them beat the state that the search began with, an element's lowest filling is that state's
route                          E (eV)        gap (eV)  moments (μB)
lowest of all                  -46327.39952  3.423     V +0.78,+0.78,+0.78,+0.79,+0.78
each element's lowest filling  -46327.39952  3.423     V +0.78,+0.78,+0.78,+0.79,+0.78
Our code's search              -46327.1671   3.126     V +0.78,+0.78,+0.78,+0.79,+0.78
U-ramping                      -46327.39952  3.423     V +0.78,+0.78,+0.78,+0.79,+0.78

The state that goes on, after relaxation of the cell and atoms in r²SCAN+U+D4, polymorph S8
state      atoms  volume (Å³ an atom)  space group  E (eV)        gap (eV)  moments (μB)
filling 1  34     14.317               P1           -46328.88345  3.402     V +0.79,+0.79,+0.79,+0.80,+0.78

The primitive cell to which the supercells and wavevectors below refer, and its spins, polymorph S8
a =   5.7900   0.0139  -0.0280  (Å; length 5.790)
b =  -2.0106   8.4428   0.0060  (Å; length 8.679)
c =  -1.2412  -3.4635   9.9597  (Å; length 10.618)
element  fractional position   moment (μB)
V        0.0036 0.4396 0.7459  +0.79
V        0.1845 0.0502 0.7133  +0.79
V        0.9887 0.8285 0.1725  +0.79
V        0.7826 0.1919 0.1647  +0.80
V        0.6843 0.7014 0.4436  +0.78

Collinear spin orders in r²SCAN+U, polymorph S8: the lowest 14 of 34, each against parallel spins in its own supercell (rows of the matrix on the primitive cell)
supercell    spins       above parallel (meV a primitive cell)  gap (eV)
100/020/001  uududddudu  0.168                                  3.41
100/010/002  uuuuuddddd  0.254                                  3.40
101/010/002  uduuududdd  0.339                                  3.43
200/010/001  uduuududdd  0.502                                  3.43
100/010/001  uuddu       1.161                                  3.40
101/011/002  ududdduduu  1.348                                  3.43
101/010/002  uddduduuud  1.368                                  3.43
100/010/001  uuddd       1.626                                  3.40
100/020/001  uuududddud  1.644                                  3.42
101/011/002  ududududud  1.814                                  3.43
101/011/002  uuududddud  1.846                                  3.44
100/010/001  udddd       1.862                                  3.41
100/020/001  uuduuddudd  2.154                                  3.41
100/010/001  uuuud       2.276                                  3.39

The order that is called the lowest from here on, polymorph S8
uuuuu in 100/010/001

Heisenberg fit, E = −Σ J s·s′ over pairs of unit spins within 7.0 Å, polymorph S8: 34 orders, rms energy 3.666 meV, rms miss of an order that is left out 0.267 meV
pair  distance (Å)  pairs a cell  J (meV)         error (meV)
V–V   3.64–3.70     2             0.938           0.023
V–V   3.83–3.85     2             0.515           0.024
V–V   4.76–4.86     3             0.022           0.019
V–V   4.97–5.06     2             0.035           0.022
V–V   5.17–5.20     3             0.043           0.018
V–V   5.28–5.38     3             0.020           0.018
V–V   5.52–5.52     1             0.007           0.033
V–V   5.63–5.63     1             0.021           0.031
V–V   5.78–5.88     10            0.001           0.006
V–V   6.00–6.00     1             not determined
V–V   6.36–6.36     1             not determined
V–V   6.56–6.56     1             not determined
V–V   6.79–6.79     1             not determined
V–V   6.89–6.89     1             not determined

Our DFT code, HSE06, polymorph S8, the lowest order, run in supercell 100/020/001
Crystal: 68 atoms, lattice volume = 973.565 Å³
Magnetization: 10.0000 μB (282.0000 up, 272.0000 down)
Absolute magnetization: 11.4473 μB (∫|ρ↑−ρ↓|, with the PAW one-centre terms)
E sigma→0 (E₀):  -92493.150305 eV

Our DFT code, HSE06, polymorph S8, a rival (uududddudu in 100/020/001), run in supercell 100/020/001
Crystal: 68 atoms, lattice volume = 973.565 Å³
Magnetization: 0.0000 μB (277.0000 up, 277.0000 down)
Absolute magnetization: 11.4451 μB (∫|ρ↑−ρ↓|, with the PAW one-centre terms)
E sigma→0 (E₀):  -92493.150145 eV

That rival above the lowest order, polymorph S8. It is the closest among the orders that fit one supercell with the lowest, kept their moments before the hybrid and differ from it in the fitted pairs' alignments. The hybrid's difference is rounded to a hundredth of a meV
functional  meV a primitive cell
r²SCAN+U    0.168
HSE06       0.080

Classical Monte Carlo on the fitted couplings, without anisotropy, polymorph S8. Those that aren't determined keep the damped fit's own values. The order parameter m is the root of the spins' share in their strongest wavevector, and the other columns are the largest cell's. χ is from the net moment's mean square with nothing subtracted, so in a cell with a net moment it grows with the cell
T (K)  m, 480 spins  m, 960 spins  m, 3840 spins  C (k_B a spin)  χ (μB/T a spin)  net moment / saturation  wavevector
0.424  0.891         0.887         0.882          0.99            988              0.882                    0 0 0
0.563  0.852         0.847         0.837          1.09            670              0.837                    0 0 0
0.748  0.795         0.783         0.771          1.08            429              0.771                    0 0 0
0.992  0.702         0.682         0.668          1.25            242              0.668                    0 0 0
1.32   0.512         0.493         0.449          1.25            82.6             0.448                    0 0 0
1.75   0.267         0.208         0.119          1.03            1.73             0.070                    0 0.125 0
2.16   0.230         0.175         0.099          0.75            0.578            0.044                    0 0.125 0
2.87   0.212         0.158         0.086          0.77            0.263            0.035                    0.083 0 0

Peaks in that Monte Carlo, polymorph S8
spins  peak of m's variance (K)  maximum of smoothed C (K)  its height (k_B a spin)
480    1.4                       1.32                       1.33
960    1.42                      1.32                       1.44
3840   1.41                      1.23                       1.43
peak of m's variance for 8 sets of couplings drawn from the fit's errors, each cooled through half as many temperatures, 480 spins (K): 1.26, 1.46, 0.98, 0.98, 1.82, 1.49, 1.44, 1.16
their standard deviation (K): 0.29
m at the lowest temperature (0.128 K), from the smallest cell to the largest: 0.969, 0.968, 0.966
the largest cell's strongest wavevector at the 34 temperatures below the peak: 0 0 0 at 34
its highest m there: 0.966

The lowest order after its own relaxation in r²SCAN+U+D4, polymorph S8
state         atoms  volume (Å³ an atom)  space group  E (eV)        gap (eV)  moments (μB)
lowest order  34     14.317               P1           -46328.88345  3.402     V +0.79,+0.79,+0.79,+0.80,+0.78


Our DFT code, the lowest of the runs with spin–orbit coupling, polymorph S8. Fully relativistic potentials give this energy a zero of its own.
  R²SCAN+U gives a shell that isn't half full too little orbital moment, in an f shell by several times, so its orbital and total
  moments here are unreliable
Magnetization: |M| = 4.9981 μB,  M = (+3.9549, -3.0554, +0.0645) μB
E sigma→0 (E₀):  -46308.900231 eV
--- Hubbard shell moments (per corrected site; Tr N in electrons; μ in μ_B) ---
  shell 0 (V): Tr N=2.7760  μ_S=(+0.8051, -0.6220, +0.0131)  μ_L=(-0.0171, +0.0143, -0.0016)  μ=(+0.7880, -0.6077, +0.0115)
  shell 1 (V): Tr N=2.7634  μ_S=(+0.8043, -0.6213, +0.0132)  μ_L=(-0.0166, +0.0147, +0.0004)  μ=(+0.7877, -0.6066, +0.0136)
  shell 2 (V): Tr N=2.7688  μ_S=(+0.8044, -0.6213, +0.0131)  μ_L=(-0.0195, +0.0137, -0.0017)  μ=(+0.7849, -0.6077, +0.0114)
  shell 3 (V): Tr N=2.7676  μ_S=(+0.8008, -0.6186, +0.0131)  μ_L=(-0.0185, +0.0133, -0.0010)  μ=(+0.7822, -0.6053, +0.0120)
  shell 4 (V): Tr N=2.7856  μ_S=(+0.8209, -0.6341, +0.0134)  μ_L=(-0.0145, +0.0135, -0.0009)  μ=(+0.8064, -0.6206, +0.0125)



Our DFT code, high-frequency dielectric tensor by linear response in HSE06, polymorph S8, and the hybrid's share of exact exchange
  2.256   -0.019    0.001
 -0.019    2.317   -0.004
  0.001   -0.004    2.333
3 / trace = 3 / 6.907 = 0.434

On the structure relaxed in r2SCAN+EpsX+D4, polymorph S8 (34 atoms, P1, 13.931 Å³ an atom). The gaps are between the points of a coarse k-mesh, and so are upper limits
method and order              E (eV)        gap (eV)  net moment (μB)  moments (μB)
r2SCAN+EpsX+D4, lowest order  -46314.97406  7.585     5.0              V +0.77,+0.76,+0.76,+0.77,+0.75
HSE06+D4, lowest order        -46249.486    3.366     5.0              V +0.75,+0.74,+0.74,+0.75,+0.73

The lowest order's own cell after that relaxation, and its moments over 0.3 μB, polymorph S8
a =   5.7652   0.0203  -0.0401  (Å; length 5.765)
b =  -1.9924   8.3326   0.0112  (Å; length 8.567)
c =  -1.2611  -3.4195   9.8614  (Å; length 10.513)
element  fractional position   moment (μB)
V        0.0041 0.4395 0.7440  +0.77
V        0.1850 0.0500 0.7138  +0.77
V        0.9859 0.8267 0.1730  +0.76
V        0.7819 0.1926 0.1653  +0.77
V        0.6868 0.7023 0.4442  +0.76

Starting structure, polymorph S10 (state S9), as r²SCAN+rVV10 relaxed it
atoms  volume (Å³ an atom)
34     13.881

Our DFT code, linear response in r²SCAN+U, polymorph S10, in a first state, with U in = V 4.0 eV, cell repeated 2×1×1
Crystal: 68 atoms, lattice volume = 943.898 Å³
V (atom 26 and its equivalents): n₀ = 2.8316, χ₀ = -0.3012 eV⁻¹, χ = -0.1204 eV⁻¹, U = 4.987 eV
V (atom 27 and its equivalents): n₀ = 2.8354, χ₀ = -0.3038 eV⁻¹, χ = -0.1190 eV⁻¹, U = 5.115 eV
V (atom 28 and its equivalents): n₀ = 2.8353, χ₀ = -0.3045 eV⁻¹, χ = -0.1191 eV⁻¹, U = 5.115 eV
V (atom 29 and its equivalents): n₀ = 2.8212, χ₀ = -0.2997 eV⁻¹, χ = -0.1201 eV⁻¹, U = 4.988 eV
V (atom 30 and its equivalents): n₀ = 2.7975, χ₀ = -0.3028 eV⁻¹, χ = -0.1198 eV⁻¹, U = 5.044 eV

Our DFT code, linear response in r²SCAN+U, polymorph S10, in the lowest state of the search below, with U in = V 5.05 eV, cell repeated 2×1×1
Crystal: 68 atoms, lattice volume = 943.898 Å³
V (atom 26 and its equivalents): n₀ = 2.7935, χ₀ = -0.2926 eV⁻¹, χ = -0.1190 eV⁻¹, U = 4.983 eV
V (atom 27 and its equivalents): n₀ = 2.7982, χ₀ = -0.2957 eV⁻¹, χ = -0.1177 eV⁻¹, U = 5.112 eV
V (atom 28 and its equivalents): n₀ = 2.7982, χ₀ = -0.2964 eV⁻¹, χ = -0.1178 eV⁻¹, U = 5.112 eV
V (atom 29 and its equivalents): n₀ = 2.7833, χ₀ = -0.2911 eV⁻¹, χ = -0.1188 eV⁻¹, U = 4.984 eV
V (atom 30 and its equivalents): n₀ = 2.7592, χ₀ = -0.2937 eV⁻¹, χ = -0.1184 eV⁻¹, U = 5.038 eV

U by element, polymorph S10. The U used comes from the state before the last search, as the mean over that element's sites, and the last column is how far it moves when recalculated in that search's lowest state
element  U used (eV)  from             change (eV)
V        5.05         linear response  0.0

Occupation-matrix control in r²SCAN+U, polymorph S10, V with 1 electrons: 5 of 5 starts converged, and the lowest 5 end within 1 meV an ion of each other
above lowest (eV an ion)  gap (eV)  moments (μB)
0.0000                    3.19      V |m| 0.77 to 0.80

Our DFT code, U-ramping in r²SCAN+U, polymorph S10 (some columns)
ramp step   1: up U = 0.0000 eV  F+E_penalty+E_count = -46345.98185582 eV  (n_scf = 36, accepted)
ramp step   2: up U = 0.2500 eV  F+E_penalty+E_count = -46345.02359401 eV  (n_scf = 16, accepted)
ramp step   3: up U = 0.5000 eV  F+E_penalty+E_count = -46344.06926386 eV  (n_scf = 16, accepted)
ramp step   4: up U = 1.0000 eV  F+E_penalty+E_count = -46342.17199870 eV  (n_scf = 18, accepted)
ramp step   5: up U = 1.5000 eV  F+E_penalty+E_count = -46340.28962514 eV  (n_scf = 19, accepted)
ramp step   6: up U = 2.2500 eV  F+E_penalty+E_count = -46337.49378187 eV  (n_scf = 21, accepted)
ramp step   7: up U = 3.0000 eV  F+E_penalty+E_count = -46334.73137887 eV  (n_scf = 22, accepted)
ramp step   8: up U = 3.7500 eV  F+E_penalty+E_count = -46332.00288229 eV  (n_scf = 22, accepted)
ramp step   9: up U = 4.5000 eV  F+E_penalty+E_count = -46329.30890621 eV  (n_scf = 22, accepted)
ramp step  10: up U = 5.0500 eV  F+E_penalty+E_count = -46327.35566425 eV  (n_scf = 22, accepted)

The routes to the ground state at that U, polymorph S10. Each is named for its start, which the run is free to leave. The fillings tried have the nominal charge's count of electrons, or one within an electron of it. Where none of them beat the state that the search began with, an element's lowest filling is that state's
route                          E (eV)        gap (eV)  moments (μB)
lowest of all                  -46327.35566  3.193     V +0.79,+0.77,+0.77,+0.78,+0.80
each element's lowest filling  -46327.35566  3.193     V +0.78,+0.77,+0.77,+0.78,+0.80
Our code's search              -46327.35566  3.194     V +0.79,+0.77,+0.77,+0.78,+0.80
U-ramping                      -46327.35566  3.193     V +0.79,+0.77,+0.77,+0.78,+0.80

The state that goes on, after relaxation of the cell and atoms in r²SCAN+U+D4, polymorph S10
state      atoms  volume (Å³ an atom)  space group  E (eV)        gap (eV)  moments (μB)
filling 1  34     14.467               P1           -46328.87236  3.315     V +0.79,+0.78,+0.78,+0.79,+0.80

The primitive cell to which the supercells and wavevectors below refer, and its spins, polymorph S10
a =   5.4238   0.0066   0.0057  (Å; length 5.424)
b =   0.7682   9.6214   0.0361  (Å; length 9.652)
c =   2.1205   4.4359   9.4454  (Å; length 10.648)
element  fractional position   moment (μB)
V        0.6175 0.0862 0.1540  +0.79
V        0.3168 0.6633 0.7730  +0.78
V        0.7530 0.1014 0.4875  +0.78
V        0.4456 0.6715 0.1031  +0.79
V        0.5394 0.3839 0.6280  +0.80

Collinear spin orders in r²SCAN+U, polymorph S10: the lowest 14 of 38, each against parallel spins in its own supercell (rows of the matrix on the primitive cell)
supercell    spins       above parallel (meV a primitive cell)  gap (eV)
200/010/001  uuuuuddddd  0.077                                  3.38
100/020/001  uuuuuddddd  0.096                                  3.40
101/010/002  uuududddud  0.118                                  3.41
100/010/002  uuududddud  0.122                                  3.33
100/011/002  uuududddud  0.173                                  3.38
110/020/001  uuuuuddddd  0.206                                  3.33
100/010/002  uuuuuduuuu  0.258                                  3.32
101/010/002  uuuuuduuuu  0.266                                  3.32
101/010/002  uddudduudu  0.442                                  3.38
100/010/002  uddudduudu  0.446                                  3.33
100/011/002  uddudduudu  0.527                                  3.41
200/010/001  uddudduudu  0.916                                  3.38
101/010/002  uddddduuuu  0.921                                  3.41
100/010/001  uddud       0.955                                  3.33

The order that is called the lowest from here on, polymorph S10
uuuuu in 100/010/001


Our DFT code, HSE06, polymorph S10, the lowest order, run in supercell 100/010/002
Crystal: 68 atoms, lattice volume = 983.771 Å³
Magnetization: 10.0000 μB (282.0000 up, 272.0000 down)
Absolute magnetization: 11.4943 μB (∫|ρ↑−ρ↓|, with the PAW one-centre terms)
E sigma→0 (E₀):  -92493.306081 eV

Our DFT code, HSE06, polymorph S10, a rival (uuududddud in 100/010/002), run in supercell 100/010/002
Crystal: 68 atoms, lattice volume = 983.771 Å³
Magnetization: 0.0000 μB (277.0000 up, 277.0000 down)
Absolute magnetization: 11.4923 μB (∫|ρ↑−ρ↓|, with the PAW one-centre terms)
E sigma→0 (E₀):  -92493.305887 eV

That rival above the lowest order, polymorph S10. It is the closest among the orders that fit one supercell with the lowest, kept their moments before the hybrid and differ from it in the fitted pairs' alignments. The hybrid's difference is rounded to a hundredth of a meV
functional  meV a primitive cell
r²SCAN+U    0.122
HSE06       0.100
other orders that lie below that rival in r²SCAN+U and weren't run in HSE06: 3, the nearest within 0.077 meV of the lowest

Classical Monte Carlo on the fitted couplings, without anisotropy, polymorph S10. Those that aren't determined keep the damped fit's own values. The order parameter m is the root of the spins' share in their strongest wavevector, and the other columns are the largest cell's. χ is from the net moment's mean square with nothing subtracted, so in a cell with a net moment it grows with the cell
T (K)  m, 480 spins  m, 1800 spins  m, 4480 spins  C (k_B a spin)  χ (μB/T a spin)  net moment / saturation  wavevector
0.202  0.875         0.869          0.865          1.17            2.29e+03         0.863                    0 0 0
0.268  0.829         0.820          0.816          0.94            1.53e+03         0.813                    0 0 0
0.356  0.762         0.748          0.741          1.31            944              0.735                    0 0 0
0.472  0.664         0.634          0.625          1.06            500              0.617                    0 0 0
0.626  0.426         0.309          0.347          1.25            115              0.338                    0 0 0
0.831  0.259         0.153          0.110          0.75            3.07             0.059                    0.071 0 0
1.1    0.224         0.131          0.088          0.61            0.917            0.038                    0.071 0 0.25
1.46   0.213         0.121          0.080          0.69            0.398            0.029                    0 0.125 0

Peaks in that Monte Carlo, polymorph S10
spins  peak of m's variance (K)  maximum of smoothed C (K)  its height (k_B a spin)
480    0.64                      0.217                      1.22
1800   0.65                      0.584                      1.19
4480   0.63                      0.356                      1.19
peak of m's variance for 8 sets of couplings drawn from the fit's errors, each cooled through half as many temperatures, 480 spins (K): 0.25, 0.64, 0.6, 0.71, 0.33, 0.38, 0.81, 0.65
their standard deviation (K): 0.2
m at the lowest temperature (0.0864 K), from the smallest cell to the largest: 0.949, 0.946, 0.946
the largest cell's strongest wavevector at the 29 temperatures below the peak: 0 0 0 at 29
its highest m there: 0.946

The lowest order after its own relaxation in r²SCAN+U+D4, polymorph S10
state         atoms  volume (Å³ an atom)  space group  E (eV)        gap (eV)  moments (μB)
lowest order  34     14.467               P1           -46328.87236  3.316     V +0.79,+0.78,+0.78,+0.79,+0.80


Our DFT code, the lowest of the runs with spin–orbit coupling, polymorph S10. Fully relativistic potentials give this energy a zero of its own.
  R²SCAN+U gives a shell that isn't half full too little orbital moment, in an f shell by several times, so its orbital and total
  moments here are unreliable
Magnetization: |M| = 4.9980 μB,  M = (+0.3958, +3.6173, +3.4261) μB
E sigma→0 (E₀):  -46308.900456 eV
--- Hubbard shell moments (per corrected site; Tr N in electrons; μ in μ_B) ---
  shell 0 (V): Tr N=2.7759  μ_S=(+0.0796, +0.7272, +0.6889)  μ_L=(-0.0041, -0.0136, -0.0188)  μ=(+0.0755, +0.7136, +0.6701)
  shell 1 (V): Tr N=2.7897  μ_S=(+0.0815, +0.7442, +0.7048)  μ_L=(-0.0009, -0.0153, -0.0145)  μ=(+0.0806, +0.7289, +0.6903)
  shell 2 (V): Tr N=2.7895  μ_S=(+0.0815, +0.7444, +0.7049)  μ_L=(-0.0012, -0.0155, -0.0139)  μ=(+0.0802, +0.7289, +0.6910)
  shell 3 (V): Tr N=2.7670  μ_S=(+0.0797, +0.7297, +0.6911)  μ_L=(+0.0011, -0.0172, -0.0199)  μ=(+0.0809, +0.7125, +0.6712)
  shell 4 (V): Tr N=2.7473  μ_S=(+0.0807, +0.7371, +0.6981)  μ_L=(-0.0022, -0.0185, -0.0164)  μ=(+0.0784, +0.7186, +0.6817)



Our DFT code, high-frequency dielectric tensor by linear response in HSE06, polymorph S10, and the hybrid's share of exact exchange
  2.275   -0.018   -0.032
 -0.018    2.296    0.010
 -0.032    0.010    2.253
3 / trace = 3 / 6.824 = 0.44

On the structure relaxed in r2SCAN+EpsX+D4, polymorph S10 (34 atoms, P1, 14.078 Å³ an atom). The gaps are between the points of a coarse k-mesh, and so are upper limits
method and order              E (eV)        gap (eV)  net moment (μB)  moments (μB)
r2SCAN+EpsX+D4, lowest order  -46314.56076  7.655     5.0              V +0.77,+0.75,+0.75,+0.76,+0.77
HSE06+D4, lowest order        -46249.53257  3.36      5.0              V +0.75,+0.72,+0.72,+0.74,+0.75

The lowest order's own cell after that relaxation, and its moments over 0.3 μB, polymorph S10
a =   5.3782   0.0101   0.0086  (Å; length 5.378)
b =   0.7681   9.5323   0.0215  (Å; length 9.563)
c =   2.1108   4.3816   9.3504  (Å; length 10.540)
element  fractional position   moment (μB)
V        0.6178 0.0854 0.1562  +0.77
V        0.3172 0.6638 0.7724  +0.75
V        0.7533 0.1008 0.4878  +0.75
V        0.4454 0.6724 0.1012  +0.76
V        0.5394 0.3837 0.6281  +0.77
